# The study of a defect in HSE06 for F1-1: K2TlAgHg2Sb6O18

Its self-consistent runs, the preliminary ones and those for corrections included. Energies and band edges depend on the program, functional, cutoff and k-points. A gap that is reported also takes in k-points off these meshes. VASP's pressures are less well converged than its energies
| Program | Functional | Cutoff (eV) | Cell | Å³/atom | k-points | Energy (eV) | Band edges on its mesh (eV) | Pressure (GPa) | Largest force (eV/Å) |
| --- | --- | --- | --- | --- | --- | --- | --- | --- | --- |
| Our DFT code | r2scan+rvv10 | 500 | K4Tl2Ag2Hg4Sb12O36 | 14.101 | 7 | −197997.70129 | 8.9642 10.6594 | −0.635 | 0.0658 |
| Our DFT code | r2scan+rvv10 | 500 | K4Tl2Ag2Hg4Sb12O36 | 14.049 | 7 | −197997.71066 | 9.0199 10.7506 | 0.000 | 0.0044 |
| Our DFT code | r2scan+rvv10 | 500 | K4Tl2Ag2Hg4Sb12O36 | 14.049 | 26 | −197997.71024 | 9.0798 10.7506 | 0.001 | 0.0045 |
| Our DFT code | r2scan (the frozen core as stored) | 500 | K4Tl2Ag2Hg4Sb12O36 | 14.049 | 7 | −198055.77138 | 9.0397 10.7772 | 1.350 | 0.0272 |
| Our DFT code | r2scan (the frozen core as stored) | 500 | K4Tl2Ag2Hg4Sb12O36 | 14.049 | 26 | −198055.77099 | 9.0992 10.7772 | 1.350 | 0.0273 |
| Our DFT code | r2scan (the frozen core as stored) | 500 | K4Tl2Ag2Hg4Sb12O36 | 14.049 | 26 | −198055.77099 | 9.0992 10.7772 |  |  |
| Our DFT code | hse06 (the frozen core as stored) | 500 | K4Tl2Ag2Hg4Sb12O36 | 14.049 | 4 | −197772.72573 | 8.5864 10.9484 |  |  |
| Our DFT code | r2scan (the frozen core as stored) | 500 | K4Tl2Ag2Hg4Sb12O36 | 14.049 | 19 | −198055.77095 | 9.0986 10.7772 | 1.350 | 0.0274 |
| VASP | r2scan | 420 | K4Tl2Ag2Hg4Sb12O36 | 14.049 | 19 | −980.66379 |  | −0.263 | 0.1086 |
| VASP | r2scan+rvv10 | 420 | K4Tl2Ag2Hg4Sb12O36 | 14.049 | 19 | −969.27719 |  | −1.360 | 0.1038 |
| Our DFT code | r2scan | 500 | K4Tl2Ag2Hg4Sb12O36 | 14.049 | 7 | −198055.85113 | 9.0410 10.7790 | 1.346 | 0.0274 |
| Our DFT code | r2scan | 500 | K4Tl2Ag2Hg4Sb12O36 | 14.049 | 26 | −198055.85074 | 9.1006 10.7790 | 1.346 | 0.0275 |
| Our DFT code | r2scan | 500 | K4Tl2Ag2Hg4Sb12O36 | 14.049 | 7 | −198055.85113 | 9.0410 10.7790 |  |  |
| Our DFT code | r2scan | 500 | K4Tl2Ag2Hg4Sb12O36 | 14.049 | 19 | −198055.85071 | 9.1000 10.7790 |  |  |

Its other runs
| Program | Run | Functional | Cutoff or basis | Atoms | k-mesh | Charge | Energy (eV) | Levels round the gap (eV) |
| --- | --- | --- | --- | --- | --- | --- | --- | --- |
| VASP | supercell | pbesol | 300 eV | 120 | one point |  | −676.84009 | 4.038 4.044 5.665 5.890 |
| VASP | supercell | pbesol | 300 eV | 120 | one point | +1 | −685.32979 | 4.169 4.178 5.781 5.993 |
| VASP | supercell | pbesol | 300 eV | 120 | one point | +1 | −685.36459 | 4.168 4.180 5.785 6.006 |
| VASP | supercell | pbesol | 300 eV | 120 | one point | +1 | −685.25017 | 4.171 4.178 5.781 6.017 |
| VASP | supercell | pbesol | 300 eV | 120 | one point | -1 | −673.75430 | 4.160 5.823 6.006 6.213 |
| VASP | supercell | pbesol | 300 eV | 120 | one point | -1 | −673.75547 | 4.159 5.822 6.003 6.206 |
| VASP | supercell | pbesol | 300 eV | 120 | one point | -1 | −673.75636 | 4.157 5.823 6.002 6.200 |
| VASP | supercell | pbesol | 300 eV | 120 | one point | -1 | −673.75262 | 4.161 5.824 6.004 6.212 |
| VASP | supercell | pbesol | 300 eV | 120 | one point | -1 | −673.75065 | 4.163 5.824 6.006 6.217 |
| VASP | supercell | pbesol | 300 eV | 120 | one point |  | −679.57635 | 4.161 5.794 5.995 6.200; 4.159 4.173 5.818 6.008 |
| VASP | supercell | pbesol | 300 eV | 120 | one point |  | −679.57766 | 4.165 5.795 6.000 6.202; 4.162 4.177 5.819 6.012 |
| VASP | supercell | r2scan+rvv10 | 420 eV | 120 | one point |  | −1938.68350 | 3.739 3.747 5.845 5.899 |
| VASP | supercell | r2scan+rvv10 | 420 eV | 120 | one point | +1 | −1966.68660 | 3.881 3.897 5.965 6.010 |
| VASP | supercell | hse06 | 420 eV | 120 | one point | +1 | −823.01770 | 3.434 3.455 6.190 6.311 |
| VASP | supercell | hse06 | 420 eV | 120 | one point |  | −814.90416 | 3.287 3.301 6.067 6.202 |
